# A search for the whole electrode reaction for S324: MnV3Pd2F21

Its self-consistent runs, the preliminary ones and those for corrections included. Energies and band edges depend on the cutoff and k-points, and different programs and functionals share no zero
| Program | Functional | Cutoff (eV) | Cell | Å³/atom | k-points | Energy (eV) | Pressure (GPa) | Largest force (eV/Å) |
| --- | --- | --- | --- | --- | --- | --- | --- | --- |
| VASP | r2scan+rvv10 (spin) | 500 | V2F8 | 12.833 | 16 | −85.36349 |  | 0.4376 |
| VASP | r2scan+rvv10 (spin) | 600 | V2F8 | 11.940 | 10 | −85.44827 | 0.026 | 0.0085 |
| VASP | r2scan+rvv10 | 500 | V2F8 | 11.940 | 16 | −84.23756 |  | 0.2102 |
| VASP | r2scan+rvv10 (spin) | 500 | V2F8 | 11.940 | 16 | −85.43556 |  | 0.0108 |
| VASP | r2scan+rvv10 (spin) | 500 | V2F8 | 11.940 | 16 | −85.44721 |  | 0.0309 |
| VASP | r2scan+rvv10 (spin) | 500 | V4F16 | 11.940 | 8 | −170.87986 |  | 0.0233 |
| VASP | r2scan+rvv10 (spin) | 500 | V2F8 | 11.940 | 16 | −85.43009 |  | 0.0281 |
| VASP | r2scan+rvv10 (spin) | 500 | V4F16 | 11.940 | 8 | −170.90317 |  | 0.0381 |
| VASP | r2scan+rvv10 (spin) | 500 | V4F16 | 11.940 | 10 | −170.87235 |  | 0.0356 |
| VASP | r2scan+rvv10 (spin) | 500 | V2F8 | 11.940 | 16 | −85.43519 |  | 0.0112 |
| VASP | r2scan+rvv10 (spin) | 600 | V4F16 | 11.940 | 30 | −170.92325 | −0.029 | 0.0387 |
| VASP | r2scan+rvv10 (spin) | 500 | V8F40 | 13.393 | 5 | −380.37592 |  | 0.5050 |
| VASP | r2scan+rvv10 | 600 | V8F40 | 12.939 | 4 | −380.45086 | −0.016 | 0.0165 |
| VASP | r2scan+rvv10 | 600 | V8F40 | 12.939 | 15 | −380.45245 | −0.009 | 0.0163 |
| VASP | r2scan+rvv10 (spin) | 500 | Mn1Pd1F6 | 12.299 | 14 | −71.88464 |  | 0.1300 |
| VASP | r2scan+rvv10 (spin) | 600 | Mn1Pd1F6 | 11.994 | 10 | −71.89966 | 0.097 | 0.0225 |
| VASP | r2scan+rvv10 | 500 | Mn1Pd1F6 | 11.994 | 14 | −68.89370 |  | 0.3507 |
| VASP | r2scan+rvv10 (spin) | 500 | Mn1Pd1F6 | 11.994 | 14 | −71.89232 |  | 0.0286 |
| VASP | r2scan+rvv10 (spin) | 500 | Mn1Pd1F6 | 11.994 | 14 | −71.93676 |  | 0.1493 |
| VASP | r2scan+rvv10 (spin) | 500 | Mn2Pd2F12 | 11.994 | 20 | −143.78137 |  | 0.1260 |
| VASP | r2scan+rvv10 (spin) | 500 | Mn2Pd2F12 | 11.994 | 8 | −143.83858 |  | 0.2831 |
| VASP | r2scan+rvv10 (spin) | 600 | Mn1Pd1F6 | 11.773 | 10 | −71.95448 | 0.011 | 0.0012 |
| VASP | r2scan+rvv10 (spin) | 500 | F6Pd1V1 | 12.704 | 26 | −73.72270 |  | 0.4833 |
| VASP | r2scan+rvv10 (spin) | 600 | F6Pd1V1 | 12.403 | 26 | −73.77065 | −0.057 | 0.0357 |
| VASP | r2scan+rvv10 (spin) | 600 | F6Pd1V1 | 12.403 | 112 | −73.77060 | −0.049 | 0.0356 |
| VASP | r2scan+rvv10 | 500 | F6Pd1V1 | 12.403 | 51 | −72.93121 |  | 0.6882 |
| VASP | r2scan+rvv10 (spin) | 500 | F6Pd1V1 | 12.403 | 51 | −73.75043 |  | 0.0558 |
| VASP | r2scan+rvv10 (spin) | 500 | F6Pd1V1 | 12.403 | 51 | −73.84354 |  | 0.2155 |
| VASP | r2scan+rvv10 (spin) | 500 | F12Pd2V2 | 12.403 | 21 | −147.62153 |  | 0.1901 |
| VASP | r2scan+rvv10 (spin) | 500 | F6Pd1V1 | 12.403 | 42 | −73.74894 |  | 0.0553 |
| VASP | r2scan+rvv10 (spin) | 500 | F12Pd2V2 | 12.403 | 21 | −147.60513 |  | 0.4541 |
| VASP | r2scan+rvv10 (spin) | 500 | F6Pd1V1 | 12.403 | 42 | −73.74843 |  | 0.0556 |
| VASP | r2scan+rvv10 (spin) | 500 | F12Pd2V2 | 12.403 | 21 | −147.67249 |  | 0.2785 |
| VASP | r2scan+rvv10 (spin) | 500 | F6Pd1V1 | 12.403 | 42 | −73.74979 |  | 0.0554 |
| VASP | r2scan+rvv10 (spin) | 500 | F12Pd2V2 | 12.403 | 21 | −147.62374 |  | 0.4512 |
| VASP | r2scan+rvv10 (spin) | 500 | F12Pd2V2 | 12.403 | 21 | −147.71999 |  | 0.1901 |
| VASP | r2scan+rvv10 (spin) | 500 | F12Pd2V2 | 12.403 | 21 | −147.61000 |  | 0.3006 |
| VASP | r2scan+rvv10 (spin) | 600 | F12Pd2V2 | 12.340 | 14 | −147.77179 | 0.011 | 0.0085 |
| VASP | r2scan+rvv10 (spin) | 600 | F12Pd2V2 | 12.341 | 14 | −147.77193 | 0.074 | 0.0046 |
| VASP | r2scan+rvv10 (spin) | 500 | Li1F1 | 8.176 | 20 | −13.27824 |  | 0.0000 |
| VASP | r2scan+rvv10 | 600 | Li1F1 | 7.865 | 16 | −13.28396 | 0.098 | 0.0000 |
| VASP | r2scan+rvv10 | 600 | Li1F1 | 7.865 | 56 | −13.28395 | −0.220 | 0.0000 |
| VASP | r2scan+rvv10 (spin) | 500 | Li2Pd1 | 13.641 | 20 | −30.06655 |  | 0.0000 |
| VASP | r2scan+rvv10 | 600 | Li2Pd1 | 13.631 | 25 | −30.12245 | 0.042 | 0.0000 |
| VASP | r2scan+rvv10 (spin) | 500 | Li2Pd1 | 13.631 | 70 | −30.10311 |  | 0.0000 |
| VASP | r2scan+rvv10 | 500 | Li2Pd1 | 13.631 | 70 | −30.10311 |  | 0.0000 |
| VASP | r2scan+rvv10 | 600 | Li2Pd1 | 13.631 | 231 | −30.13179 | −0.153 | 0.0000 |
| VASP | r2scan+rvv10 (spin) | 500 | Mn3V5 | 12.035 | 12 | −128.42433 |  | 0.3233 |
| VASP | r2scan+rvv10 (spin) | 600 | Mn3V5 | 12.388 | 16 | −128.48711 | 0.131 | 0.0356 |
| VASP | r2scan+rvv10 | 500 | Mn3V5 | 12.388 | 40 | −128.26968 |  | 0.6228 |
| VASP | r2scan+rvv10 (spin) | 500 | Mn3V5 | 12.388 | 40 | −128.45851 |  | 0.1216 |
| VASP | r2scan+rvv10 (spin) | 500 | Mn3V5 | 12.388 | 40 | −128.45852 |  | 0.1250 |
| VASP | r2scan+rvv10 (spin) | 500 | Mn3V5 | 12.388 | 40 | −128.38676 |  | 0.1182 |
| VASP | r2scan+rvv10 (spin) | 500 | Mn3V5 | 12.388 | 40 | −128.45852 |  | 0.1304 |
| VASP | r2scan+rvv10 (spin) | 500 | Mn3V5 | 12.388 | 40 | −128.38142 |  | 0.0744 |
| VASP | r2scan+rvv10 (spin) | 500 | Mn3V5 | 12.388 | 40 | −128.45853 |  | 0.1270 |
| VASP | r2scan+rvv10 (spin) | 500 | Mn3V5 | 12.388 | 40 | −128.45851 |  | 0.1285 |
| VASP | r2scan+rvv10 (spin) | 500 | Mn6V10 | 12.388 | 38 | −256.54061 |  | 0.6229 |
| VASP | r2scan+rvv10 (spin) | 500 | Mn3V5 | 12.388 | 40 | −128.45804 |  | 0.1050 |
| VASP | r2scan+rvv10 (spin) | 500 | Mn3V5 | 12.388 | 40 | −128.45852 |  | 0.1288 |
| VASP | r2scan+rvv10 (spin) | 500 | Mn3V5 | 14.137 | 40 | −127.65370 |  | 0.8155 |
| VASP | r2scan+rvv10 (spin) | 500 | Mn3V5 | 14.137 | 40 | −127.95698 |  | 0.4733 |
| VASP | r2scan+rvv10 (spin) | 500 | Mn3V5 | 14.137 | 40 | −127.95698 |  | 0.4728 |
| VASP | r2scan+rvv10 (spin) | 500 | Mn3V5 | 14.137 | 40 | −127.65370 |  | 0.8169 |
| VASP | r2scan+rvv10 | 600 | Mn3V5 | 11.960 | 16 | −128.40580 | −0.138 | 0.0152 |
| VASP | r2scan+rvv10 (spin) | 600 | Mn3V5 | 12.376 | 15 | −128.44087 | −0.009 | 0.0057 |
| VASP | r2scan+rvv10 | 600 | Mn3V5 | 11.960 | 63 | −128.47863 | −0.706 | 0.1115 |
| VASP | r2scan+rvv10 (spin) | 600 | Mn3V5 | 12.388 | 63 | −128.52110 | −1.042 | 0.0509 |
| VASP | r2scan+rvv10 (spin) | 600 | Mn3V5 | 12.376 | 63 | −128.52115 | −0.796 | 0.1106 |
| VASP | r2scan+rvv10 (spin) | 500 | V1 | 13.264 | 20 | −15.78391 |  | 0.0000 |
| VASP | r2scan+rvv10 (spin) | 600 | V1 | 13.171 | 56 | −15.80144 | 0.164 | 0.0000 |
| VASP | r2scan+rvv10 (spin) | 600 | V1 | 13.171 | 56 | −15.80144 | 0.166 | 0.0000 |
| VASP | r2scan+rvv10 (spin) | 500 | V1 | 13.171 | 120 | −15.79178 |  | 0.0000 |
| VASP | r2scan+rvv10 | 500 | V1 | 13.171 | 120 | −15.79178 |  | 0.0000 |
| VASP | r2scan+rvv10 (spin) | 500 | V2 | 13.171 | 70 | −31.56996 |  | 0.0000 |
| VASP | r2scan+rvv10 | 500 | V1 | 13.171 | 125 | −15.78617 |  | 0.0000 |
| VASP | r2scan+rvv10 (spin) | 500 | V2 | 13.171 | 333 | −31.57488 |  | 0.0000 |
| VASP | r2scan+rvv10 | 500 | V1 | 13.171 | 145 | −15.78752 |  | 0.0000 |
| VASP | r2scan+rvv10 | 600 | V1 | 13.171 | 286 | −15.80211 | −0.008 | 0.0000 |
| VASP | r2scan+rvv10 (spin) | 500 | Mn1V1 | 11.667 | 19 | −32.22662 |  | 0.0000 |
| VASP | r2scan+rvv10 (spin) | 600 | Mn1V1 | 12.983 | 40 | −32.31838 | −0.100 | 0.0000 |
| VASP | r2scan+rvv10 | 500 | Mn1V1 | 12.983 | 70 | −31.94032 |  | 0.0000 |
| VASP | r2scan+rvv10 (spin) | 500 | Mn1V1 | 12.983 | 70 | −32.30029 |  | 0.0000 |
| VASP | r2scan+rvv10 (spin) | 500 | Mn2V2 | 12.983 | 35 | −63.88443 |  | 0.0000 |
| VASP | r2scan+rvv10 (spin) | 500 | Mn2V2 | 12.983 | 115 | −63.88542 |  | 0.0001 |
| VASP | r2scan+rvv10 (spin) | 500 | Mn1V1 | 12.983 | 85 | −32.29991 |  | 0.0000 |
| VASP | r2scan+rvv10 (spin) | 500 | Mn2V2 | 12.983 | 189 | −63.88843 |  | 0.0000 |
| VASP | r2scan+rvv10 (spin) | 500 | Mn4V4 | 12.983 | 65 | −129.20169 |  | 0.0000 |
| VASP | r2scan+rvv10 (spin) | 500 | Mn1V1 | 14.816 | 60 | −32.17639 |  | 0.0000 |
| VASP | r2scan+rvv10 (spin) | 500 | Mn2V2 | 14.816 | 35 | −62.55598 |  | 0.0000 |
| VASP | r2scan+rvv10 (spin) | 500 | Mn1V1 | 14.816 | 70 | −32.17399 |  | 0.0000 |
| VASP | r2scan+rvv10 | 600 | Mn1V1 | 11.565 | 40 | −32.20562 | −0.173 | 0.0000 |
| VASP | r2scan+rvv10 (spin) | 600 | Mn1V1 | 12.983 | 168 | −32.32158 | −0.201 | 0.0000 |
| VASP | r2scan+rvv10 | 600 | Mn1V1 | 11.565 | 168 | −32.20684 | −0.451 | 0.0000 |
| VASP | r2scan+rvv10 (spin) | 500 | Pd1V5 | 13.479 | 20 | −100.79029 |  | 0.1090 |
| VASP | r2scan+rvv10 | 600 | Pd1V5 | 13.315 | 35 | −100.89362 | 0.134 | 0.0068 |
| VASP | r2scan+rvv10 (spin) | 500 | Pd1V5 | 13.315 | 86 | −100.76941 |  | 0.1109 |
| VASP | r2scan+rvv10 | 500 | Pd1V5 | 13.315 | 86 | −100.76941 |  | 0.1122 |
| VASP | r2scan+rvv10 (spin) | 500 | Pd1V5 | 13.315 | 86 | −100.76941 |  | 0.1118 |
| VASP | r2scan+rvv10 (spin) | 500 | Pd1V5 | 13.315 | 86 | −100.76941 |  | 0.1117 |
| VASP | r2scan+rvv10 (spin) | 500 | Pd1V5 | 13.315 | 86 | −100.76941 |  | 0.1114 |
| VASP | r2scan+rvv10 (spin) | 500 | Pd1V5 | 13.315 | 86 | −100.76940 |  | 0.1110 |
| VASP | r2scan+rvv10 | 600 | Pd1V5 | 13.315 | 184 | −100.86270 | 0.304 | 0.1144 |
| VASP | r2scan+rvv10 (spin) | 500 | Li1Mn1Pd2 | 14.139 | 10 | −64.05805 |  | 0.0000 |
| VASP | r2scan+rvv10 (spin) | 600 | Li1Mn1Pd2 | 13.944 | 10 | −64.09497 | −0.012 | 0.0000 |
| VASP | r2scan+rvv10 (spin) | 500 | Li2Mn2Pd4 | 13.944 | 32 | −128.08853 |  | 0.0000 |
| VASP | r2scan+rvv10 (spin) | 500 | Li1Mn1Pd2 | 13.944 | 22 | −64.08582 |  | 0.0000 |
| VASP | r2scan+rvv10 (spin) | 500 | Li2Mn2Pd4 | 13.944 | 35 | −128.12309 |  | 0.0638 |
| VASP | r2scan+rvv10 (spin) | 500 | Li1Mn1Pd2 | 13.944 | 29 | −64.07810 |  | 0.0000 |
| VASP | r2scan+rvv10 (spin) | 600 | Li1Mn1Pd2 | 13.944 | 73 | −64.09845 | 0.012 | 0.0000 |
